# A pull to the peak of the stress for S179: NaInAgHgO2

Its self-consistent runs, the preliminary ones and those for corrections included. Energies and band edges depend on the cutoff and k-points, and different programs and functionals share no zero
| Program | Functional | Cutoff (eV) | Cell | Å³/atom | k-points | Energy (eV) | Pressure (GPa) | Largest force (eV/Å) |
| --- | --- | --- | --- | --- | --- | --- | --- | --- |
| Our DFT code | r2scan+rvv10 | 500 | Na4Ag4Hg4In4O8 | 15.551 | 35 | −118653.24055 | −0.002 | 0.0030 |
| Our DFT code | r2scan+rvv10 | 500 | Na4Ag4Hg4In4O8 | 15.551 | 75 | −118653.25211 | −0.008 | 0.0591 |
| Our DFT code | r2scan+rvv10 | 500 | Na4Ag4Hg4In4O8 | 15.619 | 60 | −118653.23720 | −0.234 | 0.0006 |
| Our DFT code | r2scan+rvv10 | 500 | Na4Ag4Hg4In4O8 | 15.798 | 60 | −118653.22231 | −1.122 | 0.0012 |
| Our DFT code | r2scan+rvv10 | 500 | Na4Ag4Hg4In4O8 | 15.749 | 60 | −118653.22773 | −0.889 | 0.0015 |
| Our DFT code | r2scan+rvv10 | 500 | Na4Ag4Hg4In4O8 | 15.618 | 60 | −118653.23283 | −0.222 | 0.0012 |
| Our DFT code | r2scan+rvv10 | 500 | Na4Ag4Hg4In4O8 | 15.641 | 60 | −118653.23761 | −0.344 | 0.0005 |
| Our DFT code | r2scan+rvv10 | 500 | Na4Ag4Hg4In4O8 | 15.901 | 60 | −118653.06301 | −1.347 | 0.0010 |
| Our DFT code | r2scan+rvv10 | 500 | Na4Ag4Hg4In4O8 | 15.906 | 60 | −118653.06396 | −1.364 | 0.0005 |
| Our DFT code | r2scan+rvv10 | 500 | Na4Ag4Hg4In4O8 | 16.244 | 60 | −118652.52664 | −1.752 | 0.0025 |
| Our DFT code | r2scan+rvv10 | 500 | Na4Ag4Hg4In4O8 | 16.375 | 60 | −118652.53903 | −2.211 | 0.0057 |
| Our DFT code | r2scan+rvv10 | 500 | Na4Ag4Hg4In4O8 | 16.397 | 60 | −118652.54328 | −2.342 | 0.0018 |
| Our DFT code | r2scan+rvv10 | 500 | Na4Ag4Hg4In4O8 | 16.437 | 60 | −118652.55296 | −2.529 | 0.0040 |
| Our DFT code | r2scan+rvv10 | 500 | Na4Ag4Hg4In4O8 | 16.380 | 60 | −118652.55557 | −2.306 | 0.0070 |
| Our DFT code | r2scan+rvv10 | 500 | Na4Ag4Hg4In4O8 | 16.361 | 60 | −118652.55562 | −2.236 | 0.0078 |
| Our DFT code | r2scan+rvv10 | 500 | Na4Ag4Hg4In4O8 | 16.353 | 60 | −118652.55656 | −2.228 | 0.0041 |
| Our DFT code | r2scan+rvv10 | 500 | Na4Ag4Hg4In4O8 | 16.763 | 60 | −118652.11657 | 1.203 | 0.0048 |
| Our DFT code | r2scan+rvv10 | 500 | Na4Ag4Hg4In4O8 | 17.145 | 60 | −118652.18946 | −0.347 | 0.0034 |
| Our DFT code | r2scan+rvv10 | 500 | Na4Ag4Hg4In4O8 | 17.168 | 60 | −118652.19259 | −0.447 | 0.0056 |
| Our DFT code | r2scan+rvv10 | 500 | Na4Ag4Hg4In4O8 | 17.170 | 60 | −118652.19286 | −0.458 | 0.0055 |
| Our DFT code | r2scan+rvv10 | 500 | Na4Ag4Hg4In4O8 | 17.171 | 60 | −118652.19271 | −0.465 | 0.0082 |
| Our DFT code | r2scan+rvv10 | 500 | Na4Ag4Hg4In4O8 | 17.170 | 60 | −118652.19282 | −0.458 | 0.0058 |
| Our DFT code | r2scan+rvv10 | 500 | Na4Ag4Hg4In4O8 | 16.134 | 60 | −118652.83755 | −1.948 | 0.0060 |
| Our DFT code | r2scan+rvv10 | 500 | Na4Ag4Hg4In4O8 | 16.562 | 60 | −118652.28497 | −1.571 | 0.0035 |
| Our DFT code | r2scan+rvv10 | 500 | Na4Ag4Hg4In4O8 | 16.612 | 60 | −118652.29099 | −1.743 | 0.0047 |
| Our DFT code | r2scan+rvv10 | 500 | Na4Ag4Hg4In4O8 | 16.615 | 60 | −118652.29300 | −1.770 | 0.0049 |
| Our DFT code | r2scan+rvv10 | 500 | Na4Ag4Hg4In4O8 | 16.608 | 60 | −118652.29713 | −1.770 | 0.0081 |
| Our DFT code | r2scan+rvv10 | 500 | Na4Ag4Hg4In4O8 | 16.604 | 60 | −118652.29737 | −1.751 | 0.0086 |
| Our DFT code | r2scan+rvv10 | 500 | Na4Ag4Hg4In4O8 | 16.597 | 60 | −118652.29365 | −1.721 | 0.0073 |
| Our DFT code | r2scan+rvv10 | 500 | Na4Ag4Hg4In4O8 | 16.604 | 60 | −118652.29663 | −1.748 | 0.0043 |
| Our DFT code | r2scan+rvv10 | 500 | Na4Ag4Hg4In4O8 | 16.245 | 60 | −118652.70263 | −2.148 | 0.0032 |
| Our DFT code | r2scan+rvv10 | 500 | Na4Ag4Hg4In4O8 | 16.459 | 60 | −118652.40882 | −1.973 | 0.0029 |
| Our DFT code | r2scan+rvv10 | 500 | Na4Ag4Hg4In4O8 | 16.489 | 60 | −118652.40878 | −2.079 | 0.0051 |
